# The study of self-trapping for F3-1: LiErAlPbBr9

Its other runs
| Program | Run | Functional | Cutoff or basis | Atoms | k-mesh | Energy (eV) | Levels round the gap (eV) |
| --- | --- | --- | --- | --- | --- | --- | --- |
| VASP | supercell | pbesol | 300 eV | 52 | one point | −196.87679 | −0.480 −0.354 3.234 3.422 |
| VASP | supercell | r2scan+rvv10 | 330 eV | 52 | one point | −944.92561 | −0.598 −0.458 3.591 3.767 |
| VASP | neutral supercell distorted for a carrier | pbesol | 300 eV | 52 | one point | −195.95912 | −0.404 −0.318 1.862 3.050 |
| VASP | neutral supercell distorted for a carrier | pbesol | 300 eV | 52 | one point | −195.94563 | −0.405 −0.312 1.843 3.062 |
| VASP | neutral supercell distorted for a carrier | pbesol | 300 eV | 52 | one point | −195.92602 | −0.392 −0.248 1.845 3.237 |
| VASP | neutral supercell distorted for a carrier | pbesol | 300 eV | 52 | one point | −195.93826 | −0.391 −0.251 1.847 3.272 |
| VASP | neutral supercell distorted for a carrier | pbesol | 300 eV | 52 | one point | −195.64478 | −0.439 −0.375 1.569 3.007 |
| VASP | neutral supercell distorted for a carrier | r2scan+rvv10 | 330 eV | 52 | one point | −943.99561 | −0.507 −0.342 2.164 3.575 |
| VASP | neutral supercell distorted for a carrier | r2scan+rvv10 | 330 eV | 52 | one point | −943.89685 | −0.515 −0.407 2.067 3.303 |
| VASP | supercell | pbesol | 300 eV | 52 | one point | −196.87286 | −0.479 −0.355 3.223 3.413 |
| VASP | supercell | pbesol | 300 eV | 52 | one point | −196.87535 | −0.485 −0.358 3.236 3.424 |
| VASP | neutral supercell distorted for a carrier | r2scan+rvv10 | 330 eV | 52 | one point | −943.66017 | −0.548 −0.479 1.790 3.324 |
| VASP | supercell | pbesol | 300 eV | 52 | one point | −196.87243 | −0.480 −0.356 3.228 3.417 |
